# A search for the first decomposition for F2-1: Al2ZnW3O13

Its self-consistent runs, the preliminary ones and those for corrections included. Energies and band edges depend on the cutoff and k-points, and different programs and functionals share no zero
| Program | Functional | Cutoff (eV) | Cell | Å³/atom | k-points | Energy (eV) | Pressure (GPa) | Largest force (eV/Å) |
| --- | --- | --- | --- | --- | --- | --- | --- | --- |
| VASP | r2scan+rvv10 (spin) | 500 | W8O24 | 13.453 | 10 | −637.95511 |  | 0.4422 |
| VASP | r2scan+rvv10 | 600 | W8O24 | 12.776 | 6 | −638.16616 | −0.119 | 0.0266 |
| VASP | r2scan+rvv10 | 600 | W8O24 | 12.776 | 26 | −638.22368 | −0.127 | 0.0668 |
| VASP | r2scan+rvv10 (spin) | 500 | Al4W2O12 | 9.630 | 9 | −254.64002 |  | 0.0987 |
| VASP | r2scan+rvv10 | 600 | Al4W2O12 | 9.557 | 6 | −254.68180 | −0.062 | 0.0104 |
| VASP | r2scan+rvv10 | 600 | Al4W2O12 | 9.557 | 24 | −254.68139 | −0.041 | 0.0110 |
| VASP | r2scan+rvv10 (spin) | 500 | Zn2W2O8 | 10.999 | 15 | −195.58660 |  | 0.2011 |
| VASP | r2scan+rvv10 | 600 | Zn2W2O8 | 10.852 | 14 | −195.61184 | 0.169 | 0.0097 |
| VASP | r2scan+rvv10 | 600 | Zn2W2O8 | 10.852 | 52 | −195.61154 | 0.136 | 0.0105 |
| VASP | r2scan+rvv10 (spin) | 500 | Al2W2O8 | 9.915 | 17 | −198.93231 |  | 0.1395 |
| VASP | r2scan+rvv10 | 600 | Al2W2O8 | 9.838 | 12 | −198.96002 | −0.009 | 0.0063 |
| VASP | r2scan+rvv10 | 600 | Al2W2O8 | 9.838 | 57 | −198.96163 | −0.008 | 0.0033 |
| VASP | r2scan+rvv10 (spin) | 500 | O49W18 | 13.266 | 4 | −1394.02590 |  | 0.5284 |
| VASP | r2scan+rvv10 | 600 | O49W18 | 13.108 | 6 | −1394.67706 | −0.001 | 0.0318 |
| VASP | r2scan+rvv10 (spin) | 500 | O49W18 | 13.108 | 8 | −1394.42213 |  | 0.1427 |
| VASP | r2scan+rvv10 | 500 | O49W18 | 13.108 | 8 | −1394.42172 |  | 0.1427 |
| VASP | r2scan+rvv10 (spin) | 500 | O49W18 | 13.108 | 8 | −1394.42273 |  | 0.1461 |
| VASP | r2scan+rvv10 (spin) | 500 | O49W18 | 13.108 | 8 | −1394.42214 |  | 0.1410 |
| VASP | r2scan+rvv10 (spin) | 500 | O49W18 | 13.108 | 8 | −1394.42233 |  | 0.1468 |
| VASP | r2scan+rvv10 (spin) | 500 | O49W18 | 13.108 | 8 | −1394.42221 |  | 0.1441 |
| VASP | r2scan+rvv10 (spin) | 500 | O49W18 | 13.108 | 8 | −1394.42215 |  | 0.1401 |
| VASP | r2scan+rvv10 (spin) | 500 | O49W18 | 13.108 | 8 | −1394.42214 |  | 0.1404 |
| VASP | r2scan+rvv10 | 600 | O49W18 | 13.108 | 23 | −1394.79248 | −0.038 | 0.3887 |
| VASP | r2scan+rvv10 | 600 | O49W18 | 13.106 | 23 | −1394.81269 | 0.003 | 0.0284 |
| VASP | r2scan+rvv10 (spin) | 500 | Al4Zn2O8 | 9.410 | 8 | −131.18858 |  | 0.1236 |
| VASP | r2scan+rvv10 | 600 | Al4Zn2O8 | 9.356 | 4 | −131.17657 | 0.178 | 0.0061 |
| VASP | r2scan+rvv10 | 600 | Al4Zn2O8 | 9.356 | 16 | −131.18080 | 0.045 | 0.0044 |
| VASP | r2scan+rvv10 (spin) | 500 | Zn4W6O16 | 11.086 | 8 | −497.70438 |  | 0.1287 |
| VASP | r2scan+rvv10 | 600 | Zn4W6O16 | 10.999 | 6 | −497.72972 | −0.008 | 0.0386 |
| VASP | r2scan+rvv10 | 600 | Zn4W6O16 | 10.999 | 10 | −497.73069 | 0.062 | 0.0396 |
